# Adsorption by DFT for S1: CaNi5Sn3

Its self-consistent runs, the preliminary ones and those for corrections included. Energies and band edges depend on the cutoff and k-points, and different programs and functionals share no zero. A gap that is reported also takes in k-points off these meshes
| Program | Functional | Cutoff (eV) | Cell | Å³/atom | k-points | Energy (eV) | Band edges on its mesh (eV) | Pressure (GPa) | Largest force (eV/Å) |
| --- | --- | --- | --- | --- | --- | --- | --- | --- | --- |
| Our DFT code | r2scan+rvv10 | 500 | Ca2Ni10Sn6 | 16.226 | 12 | −98310.54847 |  | −0.069 | 0.0751 |
| Our DFT code | r2scan+rvv10 | 500 | Ca2Ni10Sn6 | 16.221 | 25 | −98310.60580 |  | 0.002 | 0.0032 |
| Our DFT code | r2scan+rvv10 | 500 | Ca2Ni10Sn6 | 16.221 | 49 | −98310.61241 |  | 0.008 | 0.0157 |
| Our DFT code | r2scan+rvv10 | 500 | Ni20Sn12Ca4 | 41.244 | 5 | −196607.84703 | 3.0251 3.0757 | −1.348 | 0.5343 |
| Our DFT code | r2scan+rvv10 | 500 | Ni20Sn12Ca4 | 41.244 | 5 | −196607.90831 |  | −1.395 | 0.4644 |
| Our DFT code | r2scan+rvv10 | 500 | Ni20Sn12Ca4 | 41.244 | 5 | −196607.96491 |  | −1.418 | 0.2306 |
| Our DFT code | r2scan+rvv10 | 500 | Ni20Sn12Ca4 | 41.244 | 3 | −196607.99279 |  | −1.418 | 0.2252 |
| Our DFT code | r2scan+rvv10 | 500 | Ni20Sn12Ca4 | 41.244 | 3 | −196607.92398 |  | −1.394 | 0.4710 |
| Our DFT code | r2scan+rvv10 | 500 | Ni20Sn12Ca4 | 41.244 | 5 | −196607.96492 |  | −1.418 | 0.2305 |
| Our DFT code | r2scan+rvv10 | 500 | Ni20Sn12Ca4O1 | 40.130 | 4 | −197176.76999 |  | −1.525 | 0.7136 |
| Our DFT code | r2scan+rvv10 | 500 | Ni20Sn12Ca4O1 | 40.130 | 5 | −197175.98786 |  | −1.237 | 0.2381 |
| Our DFT code | r2scan+rvv10 | 500 | Ni20Sn12Ca4O1 | 40.130 | 5 | −197176.19122 | 3.0457 3.0637 | −1.551 | 0.4738 |
| Our DFT code | r2scan+rvv10 | 500 | Ni20Sn12Ca4O1 | 40.130 | 4 | −197176.84022 |  | −1.582 | 0.7256 |
| Our DFT code | r2scan+rvv10 | 500 | Ni20Sn12Ca4O1 | 40.130 | 5 | −197176.34078 | 3.0507 3.0670 | −1.350 | 0.5241 |
| Our DFT code | r2scan+rvv10 | 500 | Ni20Sn12Ca4O1 | 40.130 | 9 | −197176.83273 |  | −1.582 | 0.7136 |
| Our DFT code | r2scan+rvv10 | 500 | Ni20Sn12Ca4 | 41.244 | 4 | −196607.92352 |  | −1.425 | 0.4830 |
| Our DFT code | r2scan+rvv10 | 500 | H2 | 975.000 | 1 | −31.80139 | −10.7587 0.1264 | 0.000 | 0.0089 |
| Our DFT code | r2scan+rvv10 | 500 | O1H2 | 650.000 | 1 | −599.93122 | −7.5152 −0.2824 | −0.000 | 0.0027 |
